# Inelastic neutron scattering: SrCoCu3O4, polymorph S14

The nominal charges in SrCoCu3O4 are Sr +2, Co +3, Cu +1 and O -2.

Inelastic neutron scattering of polymorph S14: peaks of a powder's coherent one-phonon spectrum at 20 K, from the learned potential's phonons, averaged over Q from 2 to 10 1/Å
A peak is a bin, 1.07 meV wide, that stands over three combined standard errors above the dip between it and any higher one. The search starts after the first bin that lies wholly above 0.1 THz, and at most the ten highest are listed.
| Energy (meV) | THz | S (fm² per meV and atom) | Standard error of S over ten batches of directions |
| --- | --- | --- | --- |
| 14.4 | 3.49 | 0.1869 | ±0.0031 |
| 18.7 | 4.52 | 0.1056 | ±0.0018 |
| 20.8 | 5.04 | 0.0787 | ±0.0015 |
| 29.4 | 7.11 | 0.0596 | ±0.0013 |
| 34.7 | 8.40 | 0.0613 | ±0.0018 |
| 37.9 | 9.17 | 0.0451 | ±0.0010 |
| 54.0 | 13.05 | 0.0333 | ±0.0006 |
| 62.5 | 15.12 | 0.0394 | ±0.0006 |
| 70.0 | 16.93 | 0.0311 | ±0.0009 |
| 77.5 | 18.73 | 0.0309 | ±0.0011 |

Limits and warnings
The bars cover the sampling alone. Incoherent scattering, absorption, scattering by several phonons and the modes' widths are left out, as is which Q and E an instrument can reach.
For these phonons DFT's structure of S14 was relaxed afresh in the learned potential, which changed it by 1.1% in volume and up to 0.52 Å in an atom's place. The phonons are those of the result, which can differ from the search's structure too.
For Co in S14 43% of the rms force isn't harmonic at 600 K, so that element's motion is rough from there.
No separate long-range electric term is added to the phonons, so the splitting of longitudinal from transverse optical modes is missing at Γ and rough near it.
The potential has no spins, and magnetic scattering is left out.

Wall time and hardware
The phonons, the pair distributions and the neutron spectra together, in the learned potential, for S14 (36 atoms in the cell): 59 s on one H100 and 20 CPU cores, both shared with up to five other calculations.
